# Optical properties: MnV3Pd2F21, polymorph S165

The nominal charges in MnV3Pd2F21 are Mn +2, V +5, Pd +2 and F -1.

Optical properties of MnV3Pd2F21 in polymorph S165
Structure: S165 (P1), 27 atoms
Spins: parallel, the lowest order found in this cell; U − J: V 2.5 eV, Mn 2.5 eV, Pd 2.5 eV, as calculated in VASP for this composition, chosen within the range tried to match half of HSE06's gap
Method: independent electrons in r²SCAN+rVV10+U, shifted by 0.61 eV to HSE06's gap
Left out: excitons, local fields (not in the ±; a field response has them), transitions that need a phonon, spin–orbit coupling in the spectrum, bands over 29 eV up, transitions within an open shell
Not converged: absorption just above the edge, and so its onset and a film's efficiency
Not in the ±: HSE06's gap may not have fully settled, as a run with more cycles gives a slightly different one


VASP, diagonal of the static dielectric tensor before the shift (principal values and birefringence use the whole tensor)
     E(ev)        X           Y           Z
    0.000000    3.581141    3.353563    4.269459

VASP, HSE06's levels at the band edges (eV)
 spin component 1
 k-point     6 :       0.0000    0.0000    0.5000
  band No.  band energies     occupation
    120      -0.2657      1.00000
    121      -0.0732      1.00000
    122       1.0966      0.00000
    123       1.3883      0.00000

Direct transitions in r²SCAN+rVV10+U, with oscillator strengths f along x, y, z
lowest: 0.558 eV at (0, 0, 0.5) in spin 1, (Pd d 80% and F p 12%) → (V d 76% and F p 18%), f = 0.0223, 0.0029, 0.0279
lowest with f ≥ 0.05: 0.712 eV at (0, 0, 0.5) in spin 1, (Pd d 75% and F p 20%) → (V d 76% and F p 18%), f = 0.0098, 0.0001, 0.0636

First and highest prominent peaks of the mean ε₂ below 11 eV
1.48 eV: 1.52, Pd d → V d 61% and Pd d → F p 14%
5.60 eV: 3.82, F p → V d 66% and F p → F p 18%
8.26 eV: 2.56, F p → V d 48% and F p → F p 18%

Gap within each spin, in r²SCAN+U and in HSE06, both at 500 eV on a 3×3×1 mesh plus the band edges' points, with no rVV10 (eV)
spin 1: 0.56, 1.17
spin 2: 0.66, 1.19

Colour of daylight after 10 µm (CIELAB)
after the shift: L* 0, a* 0, b* 0
with no shift: L* 0, a* 0, b* 0

Values (± is the change between k-meshes, and at least the last digit)
Gap in r²SCAN+rVV10+U (eV): 0.56
Gap in HSE06 (eV): 1.17 ± 0.01
Least direct gap after the shift (eV): 1.17 ± 0.01
Gap in HSE06 with r²SCAN+U's spin–orbit change (eV): 1.15 ± 0.01
Mean electronic permittivity after the shift: 3.31 ± 0.01
Most that the missing bands could add to it, by the sum rule: 0.67
Mean permittivity with no shift: 3.73
Mean index at 1550 nm: 1.862 ± 0.002
Birefringence at 1550 nm without local fields: 0.290 ± 0.004
Energy at which absorption first reaches 1 per µm (eV): 1.21 ± 0.01
Absorption 0.5 eV above the least direct gap (1/µm): 4.9 ± 0.1
Ideal solar efficiency of a 500 nm film (%): 29.1 ± 0.1
Solar limit of a perfect absorber with the same gap (%): 33.5 ± 0.1



Wall time and hardware
r²SCAN+rVV10+U, self-consistent (for the spectrum; the 3 passes that it took to settle the electrons), in VASP at 600 eV, 27 atoms of S165 (P1), 26 k-points, 146 bands: 18717 s on 16 CPU cores (AMD EPYC)
r²SCAN+rVV10+U, self-consistent (for the spectrum), in VASP at 600 eV, 27 atoms of S165 (P1), 26 k-points, 148 bands: 1990 s on 16 CPU cores (AMD EPYC)
r²SCAN+rVV10+U, dielectric function at the held density (for the spectrum), in VASP at 600 eV, 27 atoms of S165 (P1), 10 k-points, 240 bands: 306 s on 16 CPU cores (AMD EPYC)
r²SCAN+rVV10+U, dielectric function at the held density (for the spectrum), in VASP at 600 eV, 27 atoms of S165 (P1), 26 k-points, 240 bands: 689 s on 16 CPU cores (AMD EPYC)
r²SCAN+rVV10+U, dipoles at single k-points at the held density (for the spectrum), in VASP at 600 eV, 27 atoms of S165 (P1), 2 k-points, 160 bands: 70 s on 16 CPU cores (AMD EPYC)
r²SCAN+U, self-consistent (for HSE06's gap), in VASP at 500 eV, 27 atoms of S165 (P1), 5 k-points, 146 bands: 344 s on 16 CPU cores (Intel(R) Xeon(R) Processor)
r²SCAN+U, continued with the band edges' points (for HSE06's gap), in VASP at 500 eV, 27 atoms of S165 (P1), 6 k-points, 146 bands: 147 s on 16 CPU cores (Intel(R) Xeon(R) Processor)
HSE06, self-consistent from converged r²SCAN+U orbitals (for HSE06's gap), in VASP at 500 eV, 27 atoms of S165 (P1), 6 k-points, 136 bands: 2322 s on 16 CPU cores (Intel(R) Xeon(R) Processor)
r²SCAN+U, self-consistent (for the error bar of HSE06's gap), in VASP at 500 eV, 27 atoms of S165 (P1), 4 k-points, 146 bands: 601 s on 16 CPU cores (AMD EPYC)
r²SCAN+U, continued with the band edges' points (for the error bar of HSE06's gap), in VASP at 500 eV, 27 atoms of S165 (P1), 5 k-points, 148 bands: 175 s on 16 CPU cores (AMD EPYC)
HSE06, self-consistent from converged r²SCAN+U orbitals (for the error bar of HSE06's gap), in VASP at 500 eV, 27 atoms of S165 (P1), 5 k-points, 144 bands: 1894 s on 16 CPU cores (AMD EPYC)
r²SCAN+U, self-consistent (for the spin–orbit change), in VASP at 500 eV, 27 atoms of S165 (P1), 5 k-points, 146 bands: 418 s on 16 CPU cores (AMD EPYC)
r²SCAN+U, continued with the band edges' points (for the spin–orbit change), in VASP at 500 eV, 27 atoms of S165 (P1), 6 k-points, 146 bands: 172 s on 16 CPU cores (AMD EPYC)
Rough PBE+U steps, only to start the orbitals of spinors (for the spin–orbit change), in VASP at 500 eV, 27 atoms of S165 (P1), 9 k-points, 292 bands: 621 s on 16 CPU cores (AMD EPYC)
r²SCAN+U with spin–orbit coupling, self-consistent (for the spin–orbit change), in VASP at 500 eV, 27 atoms of S165 (P1), 9 k-points, 292 bands: 4353 s on 16 CPU cores (AMD EPYC)
r²SCAN+U with spin–orbit coupling, continued with the band edges' points (for the spin–orbit change), in VASP at 500 eV, 27 atoms of S165 (P1), 10 k-points, 292 bands: 588 s on 16 CPU cores (AMD EPYC)

Further known sources of error: the limited number of empty bands; the electrons' incomplete convergence.
